# More states and competing phases in DFT: Sm4Au3Br11

DFT here is VASP in r²SCAN+rVV10.

SmBr2, as DFT relaxed it:
P63/mmc; a 4.134, b 4.134, c 13.491, α 90.0, β 90.0, γ 120.0
Sm 2b 0.000 0.000 0.750
Br 4f 0.333 0.667 0.114
Sm has 6 Br at 3.01 Å.

The relaxation of SmBr2 on the coarser k-mesh, printed by the script:
step   energy/eV  volume/Å³  force/(eV/Å)  pressure/GPa  cycles
   1  -136.79246    200.728        0.3113         2.511      27
   2  -136.80072    196.724        0.3242         2.609      24
   3  -136.84769    191.551        0.3079           2.7      27
   4  -136.59148    201.095        0.1349         0.993      37
   5  -136.73689    199.784        0.0884          0.37      29
   6  -136.73948    200.992        0.0133        -0.014      23
   7  -136.73894    199.485        0.0194         0.064      23
   8  -136.73956     200.41        0.0002         -0.07      24
   9  -136.73666    197.571        0.0264          0.12      26
  10  -136.73934    199.697        0.0032         0.026      24

VASP's OSZICAR for SmBr2, on the final 9×9×3 k-mesh:
       N       E                     dE             d eps       ncg     rms          rms(c)
DAV:   1     0.651201863894E+03    0.65120E+03   -0.27260E+04  4224   0.168E+03
DAV:   2     0.151304524197E+02   -0.63607E+03   -0.59323E+03  4756   0.387E+02
DAV:   3    -0.130984287447E+03   -0.14611E+03   -0.13645E+03  5956   0.203E+02
DAV:   4    -0.143194184931E+03   -0.12210E+02   -0.12036E+02  6832   0.695E+01
DAV:   5    -0.143549762900E+03   -0.35558E+00   -0.35364E+00  8080   0.125E+01
DAV:   6    -0.143570406030E+03   -0.20643E-01   -0.20630E-01  7424   0.244E+00    0.479E+01
DAV:   7    -0.135587076621E+03    0.79833E+01   -0.85552E+00  6052   0.251E+01    0.325E+01
DAV:   8    -0.136103372329E+03   -0.51630E+00   -0.40981E+00  7280   0.174E+01    0.252E+01
DAV:   9    -0.136397275513E+03   -0.29390E+00   -0.86492E-01  7128   0.506E+00    0.243E+01
DAV:  10    -0.136900327084E+03   -0.50305E+00   -0.10327E+00  7416   0.918E+00    0.143E+01
DAV:  11    -0.136744631203E+03    0.15570E+00   -0.60715E-01  7240   0.563E+00    0.170E+01
DAV:  12    -0.136928901200E+03   -0.18427E+00   -0.56862E-02  6724   0.176E+00    0.144E+01
DAV:  13    -0.137026092001E+03   -0.97191E-01   -0.23797E-01  6612   0.247E+00    0.326E+00
DAV:  14    -0.137046215534E+03   -0.20124E-01   -0.25460E-02  7456   0.866E-01    0.122E+00
DAV:  15    -0.137050671105E+03   -0.44556E-02   -0.32059E-02  6568   0.982E-01    0.152E+00
DAV:  16    -0.137050840648E+03   -0.16954E-03   -0.16624E-02  7464   0.784E-01    0.926E-01
DAV:  17    -0.137051470831E+03   -0.63018E-03   -0.98584E-04  7376   0.228E-01    0.327E-01
DAV:  18    -0.137052102615E+03   -0.63178E-03   -0.54591E-04  6664   0.192E-01    0.135E-01
DAV:  19    -0.137052218005E+03   -0.11539E-03   -0.46244E-04  7584   0.103E-01    0.183E-01
DAV:  20    -0.137052223180E+03   -0.51753E-05   -0.18557E-04  7104   0.948E-02    0.398E-02
DAV:  21    -0.137052225858E+03   -0.26781E-05   -0.31765E-05  7264   0.302E-02    0.312E-02
DAV:  22    -0.137052229248E+03   -0.33902E-05   -0.12978E-05  5368   0.280E-02    0.254E-02
DAV:  23    -0.137052229013E+03    0.23573E-06   -0.35891E-06  3792   0.135E-02
   1 F= -.13705223E+03 E0= -.13705032E+03  d E =-.381619E-02  mag=    12.0000

